# A search for the first reaction for S777: Na2Cu4TeCl8

Its self-consistent runs, the preliminary ones and those for corrections included. Energies and band edges depend on the cutoff and k-points, and different programs and functionals share no zero
| Program | Functional | Cutoff (eV) | Cell | Å³/atom | k-points | Energy (eV) | Pressure (GPa) | Largest force (eV/Å) |
| --- | --- | --- | --- | --- | --- | --- | --- | --- |
| VASP | r2scan+rvv10 (spin) | 500 | Cu1Cl2 | 23.128 | 25 | −24.36504 |  | 0.0871 |
| VASP | r2scan+rvv10 (spin) | 600 | Cu1Cl2 | 21.178 | 25 | −24.38651 | 0.010 | 0.0034 |
| VASP | r2scan+rvv10 (spin) | 600 | Cu1Cl2 | 21.162 | 25 | −24.38641 | 0.023 | 0.0008 |
| VASP | r2scan+rvv10 (spin) | 600 | Cu1Cl2 | 21.162 | 138 | −24.38654 | 0.098 | 0.0012 |
| VASP | r2scan+rvv10 | 500 | Cu1Cl2 | 21.162 | 41 | −24.13623 |  | 0.0245 |
| VASP | r2scan+rvv10 (spin) | 500 | Cu1Cl2 | 21.162 | 41 | −24.38822 |  | 0.0022 |
| VASP | r2scan+rvv10 (spin) | 500 | Cu2Cl4 | 21.162 | 34 | −48.74660 |  | 0.0020 |
| VASP | r2scan+rvv10 (spin) | 500 | Cu2Cl4 | 21.162 | 25 | −48.77504 |  | 0.0049 |
| VASP | r2scan+rvv10 (spin) | 500 | Cu2Cl4 | 21.162 | 32 | −48.78575 |  | 0.0073 |
| VASP | r2scan+rvv10 (spin) | 500 | Cu1Cl2 | 21.162 | 60 | −24.38831 |  | 0.0017 |
| VASP | r2scan+rvv10 (spin) | 500 | Cu2Cl4 | 21.162 | 37 | −48.75330 |  | 0.0093 |
| VASP | r2scan+rvv10 (spin) | 500 | Cu1Cl2 | 21.162 | 46 | −24.38849 |  | 0.0015 |
| VASP | r2scan+rvv10 (spin) | 600 | Cu2Cl4 | 21.162 | 58 | −48.78254 | 0.056 | 0.0100 |
| VASP | r2scan+rvv10 (spin) | 500 | Cl4Cu3 | 20.841 | 8 | −59.62369 |  | 0.0148 |
| VASP | r2scan+rvv10 | 600 | Cl4Cu3 | 20.210 | 12 | −59.58396 | −0.015 | 0.0041 |
| VASP | r2scan+rvv10 (spin) | 500 | Cl4Cu3 | 20.210 | 18 | −59.60930 |  | 0.0197 |
| VASP | r2scan+rvv10 | 500 | Cl4Cu3 | 20.210 | 18 | −59.59861 |  | 0.0186 |
| VASP | r2scan+rvv10 (spin) | 500 | Cl4Cu3 | 20.210 | 18 | −59.60930 |  | 0.0210 |
| VASP | r2scan+rvv10 (spin) | 500 | Cl4Cu3 | 20.210 | 21 | −59.60930 |  | 0.0203 |
| VASP | r2scan+rvv10 (spin) | 600 | Cl4Cu3 | 20.210 | 48 | −59.61347 | 0.206 | 0.0221 |
| VASP | r2scan+rvv10 (spin) | 500 | Na1Cl1 | 21.943 | 10 | −13.30872 |  | 0.0000 |
| VASP | r2scan+rvv10 | 600 | Na1Cl1 | 21.407 | 8 | −13.31157 | 0.001 | 0.0000 |
| VASP | r2scan+rvv10 | 600 | Na1Cl1 | 21.407 | 22 | −13.31333 | 0.087 | 0.0000 |
| VASP | r2scan+rvv10 (spin) | 500 | Cu4Te8Cl4 | 28.560 | 6 | −272.89947 |  | 0.1284 |
| VASP | r2scan+rvv10 | 600 | Cu4Te8Cl4 | 27.335 | 6 | −272.97603 | −0.026 | 0.0181 |
| VASP | r2scan+rvv10 | 600 | Cu4Te8Cl4 | 27.335 | 26 | −272.97171 | −0.023 | 0.0174 |
| VASP | r2scan+rvv10 | 600 | Cu4Te8Cl4 | 27.335 | 18 | −272.97250 | −0.023 | 0.0173 |
| VASP | r2scan+rvv10 (spin) | 500 | Te12Cl4O22 | 16.530 | 4 | −494.97568 |  | 0.4191 |
| VASP | r2scan+rvv10 | 600 | Te12Cl4O22 | 16.029 | 4 | −495.13670 | 0.025 | 0.0341 |
| VASP | r2scan+rvv10 | 600 | Te12Cl4O22 | 16.029 | 12 | −495.13628 | 0.022 | 0.0318 |
| VASP | r2scan+rvv10 (spin) | 500 | Cu5Te4 | 21.335 | 12 | −154.38830 |  | 0.1056 |
| VASP | r2scan+rvv10 | 600 | Cu5Te4 | 20.806 | 16 | −154.39875 | 0.034 | 0.0105 |
| VASP | r2scan+rvv10 (spin) | 500 | Cu5Te4 | 20.806 | 30 | −154.41748 |  | 0.0715 |
| VASP | r2scan+rvv10 | 500 | Cu5Te4 | 20.806 | 30 | −154.41748 |  | 0.0716 |
| VASP | r2scan+rvv10 | 600 | Cu5Te4 | 20.806 | 54 | −154.37438 | 0.063 | 0.0784 |
| VASP | r2scan+rvv10 (spin) | 500 | Cu4Te4Cl4O10 | 16.851 | 6 | −245.60557 |  | 0.8254 |
| VASP | r2scan+rvv10 (spin) | 600 | Cu4Te4Cl4O10 | 16.372 | 5 | −245.77185 | −0.120 | 0.0234 |
| VASP | r2scan+rvv10 | 500 | Cu4Te4Cl4O10 | 16.372 | 6 | −244.41958 |  | 0.3639 |
| VASP | r2scan+rvv10 (spin) | 500 | Cu4Te4Cl4O10 | 16.372 | 6 | −245.78565 |  | 0.0294 |
| VASP | r2scan+rvv10 (spin) | 500 | Cu4Te4Cl4O10 | 16.372 | 6 | −245.79787 |  | 0.0713 |
| VASP | r2scan+rvv10 (spin) | 500 | Cu4Te4Cl4O10 | 16.372 | 10 | −245.79641 |  | 0.0735 |
| VASP | r2scan+rvv10 (spin) | 600 | Cu4Te4Cl4O10 | 16.372 | 12 | −245.77758 | −0.061 | 0.0687 |
| VASP | r2scan+rvv10 (spin) | 500 | Cl3Cu2 | 21.910 | 15 | −41.83708 |  | 0.0296 |
| VASP | r2scan+rvv10 (spin) | 600 | Cl3Cu2 | 20.993 | 19 | −41.85853 | −0.000 | 0.0129 |
| VASP | r2scan+rvv10 | 500 | Cl3Cu2 | 20.993 | 30 | −41.81674 |  | 0.0560 |
| VASP | r2scan+rvv10 (spin) | 500 | Cl3Cu2 | 20.993 | 30 | −41.85779 |  | 0.0113 |
| VASP | r2scan+rvv10 (spin) | 500 | Cl3Cu2 | 20.993 | 30 | −41.81673 |  | 0.0555 |
| VASP | r2scan+rvv10 (spin) | 500 | Cl6Cu4 | 20.993 | 24 | −83.64888 |  | 0.0557 |
| VASP | r2scan+rvv10 (spin) | 500 | Cl6Cu4 | 20.993 | 22 | −83.65482 |  | 0.0746 |
| VASP | r2scan+rvv10 (spin) | 500 | Cl6Cu4 | 20.993 | 22 | −83.63884 |  | 0.0552 |
| VASP | r2scan+rvv10 (spin) | 600 | Cl3Cu2 | 20.993 | 93 | −41.85837 | 0.052 | 0.0154 |
| VASP | r2scan+rvv10 (spin) | 500 | O8Te4 | 17.023 | 12 | −160.54290 |  | 0.2584 |
| VASP | r2scan+rvv10 | 600 | O8Te4 | 15.936 | 8 | −160.61407 | 0.162 | 0.0405 |
| VASP | r2scan+rvv10 | 600 | O8Te4 | 15.936 | 27 | −160.61475 | 0.136 | 0.0385 |
| VASP | r2scan+rvv10 (spin) | 500 | Cu13Cl15 | 20.084 | 9 | −240.55593 |  | 0.1482 |
| VASP | r2scan+rvv10 (spin) | 600 | Cu13Cl15 | 19.192 | 13 | −240.86345 | 0.066 | 0.0222 |
| VASP | r2scan+rvv10 | 500 | Cu13Cl15 | 19.192 | 17 | −240.62235 |  | 0.1265 |
| VASP | r2scan+rvv10 (spin) | 500 | Cu13Cl15 | 19.192 | 17 | −240.82538 |  | 0.0314 |
| VASP | r2scan+rvv10 (spin) | 500 | Cu13Cl15 | 19.192 | 17 | −240.82436 |  | 0.0310 |
| VASP | r2scan+rvv10 (spin) | 500 | Cu13Cl15 | 19.192 | 17 | −240.82453 |  | 0.0307 |
| VASP | r2scan+rvv10 (spin) | 500 | Cu13Cl15 | 19.192 | 17 | −240.82491 |  | 0.0329 |
| VASP | r2scan+rvv10 (spin) | 500 | Cu13Cl15 | 19.192 | 17 | −240.71379 |  | 0.0784 |
| VASP | r2scan+rvv10 (spin) | 600 | Cu13Cl15 | 19.192 | 36 | −240.86202 | 0.039 | 0.0223 |
